# Adsorption in HSE06 for F1-1: CoRe6Au

Its self-consistent runs, the preliminary ones and those for corrections included. Energies and band edges depend on the cutoff and k-points, and different programs and functionals share no zero. A gap that is reported also takes in k-points off these meshes
| Program | Functional | Cutoff (eV) | Cell | Å³/atom | k-points | Energy (eV) | Band edges on its mesh (eV) | Pressure (GPa) | Largest force (eV/Å) |
| --- | --- | --- | --- | --- | --- | --- | --- | --- | --- |
| Our DFT code | r2scan+rvv10 | 500 | Re12Co2Au2 | 14.180 | 16 | −167117.49804 |  | −0.388 | 0.0600 |
| Our DFT code | r2scan+rvv10 | 500 | Re12Co2Au2 | 14.167 | 42 | −167117.54725 |  | 0.014 | 0.0066 |
| Our DFT code | r2scan+rvv10 | 500 | Re12Co2Au2 | 14.167 | 80 | −167117.54060 |  | 0.052 | 0.0415 |
| Our DFT code | r2scan+rvv10 | 500 | Au2Re12Co2 | 33.517 | 20 | −167109.49362 |  | −2.114 | 0.0140 |
| Our DFT code | r2scan+rvv10 | 500 | Au4Re24Co4H1 | 32.501 | 4 | −334235.07546 |  | −1.858 | 0.3880 |
| Our DFT code | r2scan+rvv10 | 500 | Au4Re24Co4H1 | 32.501 | 4 | −334234.93744 |  | −2.120 | 0.6099 |
| Our DFT code | r2scan+rvv10 | 500 | Au4Re24Co4H1 | 32.501 | 5 | −334235.00306 |  | −1.989 | 0.3699 |
| Our DFT code | r2scan+rvv10 | 500 | Au4Re24Co4H1 | 32.501 | 5 | −334234.78237 |  | −2.113 | 0.7649 |
| Our DFT code | r2scan+rvv10 | 500 | Au4Re24Co4H1 | 32.501 | 4 | −334234.72755 |  | −2.118 | 0.3270 |
| Our DFT code | r2scan+rvv10 | 500 | Au4Re24Co4H1 | 32.501 | 7 | −334235.33138 |  | −1.987 | 0.0775 |
| Our DFT code | r2scan+rvv10 | 500 | Au4Re24Co4H1 | 32.501 | 10 | −334235.27214 |  | −2.021 | 0.0920 |
| Our DFT code | r2scan+rvv10 | 500 | Au4Re24Co4H1 | 32.501 | 7 | −334235.18199 |  | −2.207 | 0.1053 |
| Our DFT code | r2scan+rvv10 | 500 | Au4Re24Co4H1 | 32.501 | 13 | −334235.27555 |  | −1.963 | 0.0696 |
| Our DFT code | r2scan+rvv10 | 500 | Au4Re24Co4H1 | 32.501 | 20 | −334235.21315 |  | −1.998 | 0.0708 |
| Our DFT code | r2scan+rvv10 | 500 | Au4Re24Co4 | 33.517 | 13 | −334218.95043 |  | −2.099 | 0.0157 |
| Our DFT code | r2scan+rvv10 | 500 | H2 | 975.000 | 1 | −31.80144 | −10.7585 0.1427 | 0.000 | 0.0074 |
| Our DFT code | hse06+d4 | 420 | Au4Re24Co4 | 33.517 | 4 | −333961.93402 |  |  | 0.5945 |
| Our DFT code | hse06+d4 | 420 | Au4Re24Co4H1 | 32.501 | 4 | −333978.40207 |  |  | 0.6884 |
| Our DFT code | r2scan+rvv10 | 500 | Au4Re24Co4H1 | 32.501 | 4 | −334235.11927 |  |  | 0.1979 |
| Our DFT code | r2scan+rvv10 | 500 | Au4Re24Co4H1 | 32.501 | 13 | −334235.27555 |  |  | 0.0696 |
| Our DFT code | r2scan+rvv10 | 500 | Au4Re24Co4 | 33.517 | 4 | −334218.79624 |  |  | 0.1199 |
| Our DFT code | r2scan+rvv10 | 500 | Au4Re24Co4 | 33.517 | 13 | −334218.95043 |  |  | 0.0157 |
| Our DFT code | hse06+d4 | 420 | Au4Re24Co4H1 | 32.501 | 5 | −333978.28946 |  |  | 0.6546 |
| Our DFT code | r2scan+rvv10 | 500 | Au4Re24Co4H1 | 32.501 | 5 | −334235.05927 |  |  | 0.1775 |
| Our DFT code | r2scan+rvv10 | 500 | Au4Re24Co4H1 | 32.501 | 20 | −334235.21315 |  |  | 0.0708 |
| Our DFT code | hse06+d4 | 420 | Au4Re24Co4H1 | 32.501 | 4 | −333978.16256 |  |  | 0.6363 |
| Our DFT code | r2scan+rvv10 | 500 | Au4Re24Co4H1 | 32.501 | 4 | −334234.99287 |  |  | 0.1946 |
| Our DFT code | r2scan+rvv10 | 500 | Au4Re24Co4H1 | 32.501 | 13 | −334235.13979 |  |  | 0.0816 |
| Our DFT code | hse06+d4 | 420 | H2 | 975.000 | 1 | −31.79664 | −11.5702 −0.0797 |  | 0.1274 |
